# Powder patterns and thermal motion: KAsPo3, polymorph S55

DFT here is VASP in r²SCAN+rVV10.

The nominal charges in KAsPo3 are K +1, As +5 and Po -2.

Conventional cell of polymorph S55 in DFT, without thermal expansion
| Space group | a (Å) | b | c | α (°) | β | γ |
| --- | --- | --- | --- | --- | --- | --- |
| P1 | 7.869 | 9.338 | 10.877 | 87.7 | 85.8 | 78.6 |

Its highest X-ray peaks from 2θ = 3.1° to 70°, simulated for a wavelength of 1.5406 Å and lines 0.12° wide, each given by the reflection that adds the most at its top
| h k l | d (Å) | 2θ (°) | Peak's height (highest = 100) |
| --- | --- | --- | --- |
| 0 0 2 | 5.422 | 16.33 | 100 |
| 2 −1 0 | 3.324 | 26.80 | 22 |
| 2 −1 1 | 3.222 | 27.66 | 22 |
| 1 1 −3 | 3.069 | 29.07 | 24 |
| 1 3 1 | 2.973 | 30.03 | 27 |
| 1 3 −1 | 2.894 | 30.87 | 52 |

Mean square displacements in S55 at 300 K, in PET-MAD (Å²)
| K | As | Po |
| --- | --- | --- |
| 0.0479 | 0.0326 | 0.0319 |

Limits and warnings
Texture, absorption, anomalous scattering and diffuse scattering are left out.
The peaks' angles have no error bar, since PET-MAD's relaxed structure is too far from DFT's for their lines to be compared.
No thermal expansion could be calculated for S55, so its cell is the static one, and a warm sample's lines would shift.
For these phonons DFT's structure of S55 was relaxed afresh in PET-MAD, which changed it by 11.5% in volume and up to 1.04 Å in an atom's place. Only the thermal motion and expansion come from the result, which can differ from the search's structure too.
With the force constants interpolated between the supercell's own wave vectors, S55 has imaginary modes down to 0.54i THz, which are left out of any sum that meets them. At q = (0, 0, 1/2) in the conventional cell's reciprocal axes, interpolation gives 0.54i THz, and a supercell that holds that wave vector gives 0.23 THz. So that mode is an artefact of the interpolation. False softness tends to overstate the atoms' thermal motion, and makes other values that hang on the lowest modes less sure.
In S55 52% of the rms force at 600 K isn't harmonic, so its values at that temperature and above are rough.
No separate long-range electric term is added to the phonons, so the splitting of longitudinal from transverse optical modes is missing at Γ and rough near it.
No neutron scattering length is tabulated for Po in pymatgen, so there is no neutron pattern.

Potential
The potential here is PET-MAD (pet-mad-s v1.6.0), an open one that learned r²SCAN and covers these elements. It has no spin–orbit coupling, and no bar covers that. Po is given a mass of 208.98, and the heat and damage of radioactive decay are left out.
